# Phonons of S8 in DFT: Mg3TeI10

Calculated with VASP (r²SCAN+rVV10) and phonopy.

## The displacements

| Run | Atom | Displacement (Å) | Energy above the undisplaced cell (meV) | Restoring force over displacement (eV/Å²) | Electronic steps |
| --- | --- | --- | --- | --- | --- |
| 1 | Mg 1 | −0.0065 0.0189 0.0000 | 0.67 | 3.425 | 12 |
| 2 | Mg 1 | 0.0035 0.0000 −0.0197 | 0.65 | 3.240 | 12 |
| 3 | Mg 2 | −0.0065 0.0189 0.0000 | 0.73 | 3.578 | 12 |
| 4 | Mg 2 | 0.0035 0.0000 −0.0197 | 0.67 | 3.344 | 12 |
| 5 | Mg 3 | −0.0065 0.0189 0.0000 | 0.70 | 3.432 | 12 |
| 6 | Mg 3 | 0.0035 0.0000 −0.0197 | 0.65 | 3.246 | 12 |
| 7 | Mg 4 | −0.0065 0.0189 0.0000 | 0.74 | 3.509 | 12 |
| 8 | Mg 4 | 0.0035 0.0000 −0.0197 | 0.66 | 3.297 | 12 |
| 9 | Mg 5 | −0.0065 0.0189 0.0000 | 0.59 | 3.080 | 12 |
| 10 | Mg 5 | 0.0035 0.0000 −0.0197 | 0.61 | 3.048 | 12 |
| 11 | Mg 6 | −0.0065 0.0189 0.0000 | 0.72 | 3.515 | 12 |
| 12 | Mg 6 | 0.0035 0.0000 −0.0197 | 0.66 | 3.294 | 12 |
| 13 | Te 7 | −0.0065 0.0189 0.0000 | 0.88 | 7.708 | 12 |
| 14 | Te 7 | 0.0035 0.0000 −0.0197 | 1.79 | 8.998 | 12 |
| 15 | Te 8 | −0.0065 0.0189 0.0000 | 2.17 | 7.803 | 12 |
| 16 | Te 8 | 0.0035 0.0000 −0.0197 | 1.82 | 9.057 | 12 |
| 17 | I 9 | −0.0200 0.0000 0.0000 | 0.50 | 3.197 | 12 |
| 18 | I 9 | −0.0065 0.0189 0.0000 | 0.58 | 3.171 | 12 |
| 19 | I 9 | 0.0035 0.0000 −0.0197 | 0.86 | 3.986 | 12 |
| 20 | I 10 | −0.0200 0.0000 0.0000 | 0.67 | 3.231 | 12 |
| 21 | I 10 | −0.0065 0.0189 0.0000 | 0.70 | 3.336 | 12 |
| 22 | I 10 | 0.0035 0.0000 −0.0197 | 0.74 | 4.015 | 12 |
| 23 | I 11 | −0.0200 0.0000 0.0000 | 0.58 | 2.234 | 12 |
| 24 | I 11 | −0.0065 0.0189 0.0000 | 0.86 | 4.904 | 12 |
| 25 | I 11 | 0.0035 0.0000 −0.0197 | 0.74 | 4.095 | 12 |
| 26 | I 13 | −0.0200 0.0000 0.0000 | 1.11 | 3.629 | 12 |
| 27 | I 13 | −0.0065 0.0189 0.0000 | 0.58 | 2.464 | 12 |
| 28 | I 13 | 0.0035 0.0000 −0.0197 | 0.30 | 2.913 | 12 |
| 29 | I 14 | −0.0200 0.0000 0.0000 | 0.63 | 2.950 | 12 |
| 30 | I 14 | −0.0065 0.0189 0.0000 | 0.54 | 2.649 | 12 |
| 31 | I 14 | 0.0035 0.0000 −0.0197 | 0.91 | 3.557 | 12 |
| 32 | I 15 | −0.0200 0.0000 0.0000 | 1.14 | 3.618 | 12 |
| 33 | I 15 | −0.0065 0.0189 0.0000 | 0.60 | 2.016 | 12 |
| 34 | I 15 | 0.0035 0.0000 −0.0197 | 0.24 | 2.944 | 12 |
| 35 | I 17 | −0.0200 0.0000 0.0000 | 0.65 | 3.231 | 12 |
| 36 | I 17 | −0.0065 0.0189 0.0000 | 0.66 | 3.301 | 12 |
| 37 | I 17 | 0.0035 0.0000 −0.0197 | 0.75 | 4.016 | 12 |
| 38 | I 18 | −0.0200 0.0000 0.0000 | 0.62 | 2.191 | 12 |
| 39 | I 18 | −0.0065 0.0189 0.0000 | 0.76 | 2.752 | 12 |
| 40 | I 18 | 0.0035 0.0000 −0.0197 | 0.80 | 4.096 | 12 |
| 41 | I 25 | −0.0200 0.0000 0.0000 | 0.47 | 3.125 | 12 |
| 42 | I 25 | −0.0065 0.0189 0.0000 | 0.53 | 3.140 | 12 |
| 43 | I 25 | 0.0035 0.0000 −0.0197 | 0.87 | 3.781 | 12 |
| 44 | I 26 | −0.0200 0.0000 0.0000 | 0.73 | 3.060 | 12 |
| 45 | I 26 | −0.0065 0.0189 0.0000 | 0.74 | 3.198 | 12 |
| 46 | I 26 | 0.0035 0.0000 −0.0197 | 0.62 | 3.697 | 12 |
| 47 | Mg 1 | 0.0065 −0.0189 −0.0000 | 0.70 | 3.424 | 12 |
| 48 | Mg 2 | 0.0065 −0.0189 −0.0000 | 0.70 | 3.574 | 12 |
| 49 | Mg 3 | 0.0065 −0.0189 −0.0000 | 0.67 | 3.426 | 12 |
| 50 | Mg 4 | 0.0065 −0.0189 −0.0000 | 0.66 | 3.513 | 12 |
| 51 | Mg 5 | 0.0065 −0.0189 −0.0000 | 0.64 | 3.080 | 12 |
| 52 | Mg 6 | 0.0065 −0.0189 −0.0000 | 0.68 | 3.507 | 12 |
| 53 | Te 7 | 0.0065 −0.0189 −0.0000 | 2.23 | 7.818 | 12 |
| 54 | Te 8 | 0.0065 −0.0189 −0.0000 | 0.93 | 7.695 | 12 |
| 55 | I 9 | 0.0200 0.0000 −0.0000 | 0.77 | 3.131 | 12 |
| 56 | I 9 | 0.0065 −0.0189 −0.0000 | 0.70 | 3.231 | 12 |
| 57 | I 9 | −0.0035 0.0000 0.0197 | 0.72 | 3.903 | 12 |
| 58 | I 10 | 0.0200 0.0000 −0.0000 | 0.64 | 3.302 | 12 |
| 59 | I 10 | 0.0065 −0.0189 −0.0000 | 0.62 | 3.278 | 12 |
| 60 | I 10 | −0.0035 0.0000 0.0197 | 0.88 | 4.099 | 12 |
| 61 | I 11 | 0.0200 0.0000 −0.0000 | 0.30 | 2.205 | 12 |
| 62 | I 11 | 0.0065 −0.0189 −0.0000 | 1.12 | 4.996 | 12 |
| 63 | I 11 | −0.0035 0.0000 0.0197 | 0.87 | 3.940 | 12 |
| 64 | I 13 | 0.0200 0.0000 −0.0000 | 0.32 | 3.505 | 12 |
| 65 | I 13 | 0.0065 −0.0189 −0.0000 | 0.42 | 2.521 | 12 |
| 66 | I 13 | −0.0035 0.0000 0.0197 | 0.86 | 2.889 | 12 |
| 67 | I 14 | 0.0200 0.0000 −0.0000 | 0.53 | 2.870 | 12 |
| 68 | I 14 | 0.0065 −0.0189 −0.0000 | 0.52 | 2.635 | 12 |
| 69 | I 14 | −0.0035 0.0000 0.0197 | 0.51 | 3.500 | 12 |
| 70 | I 15 | 0.0200 0.0000 −0.0000 | 0.28 | 3.491 | 12 |
| 71 | I 15 | 0.0065 −0.0189 −0.0000 | 0.20 | 1.997 | 12 |
| 72 | I 15 | −0.0035 0.0000 0.0197 | 0.92 | 2.869 | 12 |
| 73 | I 17 | 0.0200 0.0000 −0.0000 | 0.66 | 3.303 | 12 |
| 74 | I 17 | 0.0065 −0.0189 −0.0000 | 0.65 | 3.245 | 12 |
| 75 | I 17 | −0.0035 0.0000 0.0197 | 0.87 | 4.095 | 12 |
| 76 | I 18 | 0.0200 0.0000 −0.0000 | 0.27 | 2.253 | 12 |
| 77 | I 18 | 0.0065 −0.0189 −0.0000 | 0.31 | 2.625 | 12 |
| 78 | I 18 | −0.0035 0.0000 0.0197 | 0.80 | 3.937 | 12 |
| 79 | I 25 | 0.0200 0.0000 −0.0000 | 0.77 | 3.060 | 12 |
| 80 | I 25 | 0.0065 −0.0189 −0.0000 | 0.73 | 3.204 | 12 |
| 81 | I 25 | −0.0035 0.0000 0.0197 | 0.63 | 3.701 | 12 |
| 82 | I 26 | 0.0200 0.0000 −0.0000 | 0.51 | 3.126 | 12 |
| 83 | I 26 | 0.0065 −0.0189 −0.0000 | 0.53 | 3.139 | 12 |
| 84 | I 26 | −0.0035 0.0000 0.0197 | 0.87 | 3.776 | 12 |
| 85 | Mg 1 | −0.0035 0.0000 0.0197 | 0.65 | 3.242 | 12 |
| 86 | Mg 2 | −0.0035 0.0000 0.0197 | 0.67 | 3.344 | 12 |
| 87 | Mg 3 | −0.0035 0.0000 0.0197 | 0.65 | 3.243 | 12 |
| 88 | Mg 4 | −0.0035 0.0000 0.0197 | 0.66 | 3.295 | 12 |
| 89 | Mg 5 | −0.0035 0.0000 0.0197 | 0.61 | 3.048 | 12 |
| 90 | Mg 6 | −0.0035 0.0000 0.0197 | 0.66 | 3.295 | 12 |
| 91 | Te 7 | −0.0035 0.0000 0.0197 | 1.82 | 9.062 | 12 |
| 92 | Te 8 | −0.0035 0.0000 0.0197 | 1.79 | 8.992 | 12 |

## The run that the report quotes

```
DAV:   6    -0.584641116991E+03    0.16422E-03   -0.61391E-04  2072   0.660E-02    0.410E-01
DAV:   7    -0.584640965304E+03    0.15169E-03   -0.44207E-04  2028   0.587E-02    0.159E-01
DAV:   8    -0.584640984768E+03   -0.19465E-04   -0.43939E-04  2000   0.486E-02    0.109E-01
DAV:   9    -0.584640975584E+03    0.91845E-05   -0.59215E-05  1896   0.225E-02    0.729E-02
DAV:  10    -0.584640976881E+03   -0.12972E-05   -0.16972E-05  2000   0.869E-03    0.379E-02
DAV:  11    -0.584640978068E+03   -0.11866E-05   -0.38746E-06  1824   0.570E-03    0.165E-02
DAV:  12    -0.584640978237E+03   -0.16982E-06   -0.17596E-06  1480   0.394E-03
   1 F= -.58464098E+03 E0= -.58464098E+03  d E =-.837048E-11
```

```
  FREE ENERGIE OF THE ION-ELECTRON SYSTEM (eV)
  ---------------------------------------------------
  free  energy   TOTEN  =      -584.64097824 eV

  energy  without entropy=     -584.64097824  energy(sigma->0) =     -584.64097824
 POSITION                                       TOTAL-FORCE (eV/Angst)
 -----------------------------------------------------------------------------------
     -6.00140      8.41961     -6.90055        -0.000602      0.000963      0.003404
     -2.38947      6.33836     -6.90328        -0.000695     -0.000578      0.004335
     -6.00140      4.25629     -6.90055         0.001578     -0.000855      0.004805
     -6.00140      0.06562     -6.90055         0.000119     -0.001972      0.003622
     -7.22388      6.32811      0.00546        -0.004857      0.001181     -0.024801
     -2.38947      2.17223     -6.90328        -0.000444     -0.000938      0.005068
     -1.17047      3.95577    -13.78960         0.038594      0.038026     -0.177217
     -3.61194      8.70153      0.00273         0.006027     -0.032755     -0.039000
     -7.19846      6.33771     -5.23200        -0.006932      0.000102      0.000783
     -8.40700      8.42383     -8.54986         0.000730     -0.002109     -0.005244
      1.30390      0.08903    -12.07509         0.005560      0.013414      0.006634
     -4.80434      6.33771     -8.56910         0.006903      0.000761     -0.004592
     -5.97136      8.40565    -12.10417         0.024509      0.001816     -0.004582
     -2.48870      6.32882    -12.05001        -0.007237      0.003128      0.034557
     -5.97316      4.25449    -12.10136         0.038472     -0.007282      0.015692
     -6.02965      4.25449     -1.69974        -0.004472      0.000802      0.043045
     -1.18318      4.25234     -8.55563         0.000343     -0.000273     -0.006263
     -2.31209      2.12856    -12.07622        -0.023953     -0.059255      0.054608
     -6.08282      0.08903     -1.73148        -0.006603      0.007069      0.011020
     -6.03145      8.40565     -1.69693        -0.014322      0.002905      0.016234
     -3.59581      8.42383     -5.25124        -0.001180     -0.001572      0.002225
     -2.29022      6.32882     -1.75655        -0.011952     -0.000638      0.012368
     -2.46684      2.12856     -1.73034        -0.039906      0.039768      0.049212
     -3.59574      4.25234     -5.25094         0.000183      0.000018      0.001253
      0.02512      2.15703     -5.23801        -0.007566      0.002504      0.003351
     -1.19169      0.07976     -8.57098         0.005608     -0.003123     -0.007515
     -4.80404      2.15703     -8.56855         0.007660      0.002316     -0.007297
     -3.58723      0.07976     -5.23558        -0.005565     -0.003423      0.004294
 -----------------------------------------------------------------------------------
    total drift:                               -0.000081     -0.000076     -0.000086
```

## Frequencies at the wave vectors that the supercell holds, in THz

Further known sources of error: the phonons' missing dipole–dipole term.
